# Searches of neighbouring compositions: KRb3Ca6Au2F18

DFT here is VASP in r²SCAN+rVV10. “The potential” is a learned interatomic potential.

Rb2Ca3AuF9, as DFT relaxed it:
P-1; a 3.760, b 6.715, c 20.548, α 86.4, β 84.8, γ 73.8
Rb 2i 0.459 0.954 0.626
Rb 2i 0.828 0.547 0.300
Ca 2i 0.120 0.224 0.037
Ca 2i 0.401 0.889 0.807
Ca 2i 0.357 0.662 0.124
Au 2i 0.163 0.687 0.487
F 2i 0.579 0.559 0.782
F 2i 0.222 0.237 0.816
F 2i 0.886 0.316 0.416
F 2i 0.069 0.093 0.271
F 2i 0.165 0.034 0.137
F 2i 0.308 0.862 0.023
F 2i 0.071 0.419 0.938
F 2i 0.451 0.694 0.903
F 2i 0.196 0.720 0.389
Rb has 6 or 7 F at 2.62–3.01 Å; Ca has 7 or 8 F at 2.21–2.46 Å; Au has 2 F at 1.99–2.00 Å.

The relaxation of Rb2Ca3AuF9 on the coarser k-mesh, printed by the script:
step   energy/eV  volume/Å³  force/(eV/Å)  pressure/GPa  cycles
   1  -385.84053    499.132        0.2662          -0.2      15
   2   -385.8319    489.214        0.2601         0.856      33
   3  -385.86852    495.578        0.0354          0.01      17

VASP's OSZICAR for Rb2Ca3AuF9, on the final 7×4×1 k-mesh:
       N       E                     dE             d eps       ncg     rms          rms(c)
DAV:   1    -0.385919715318E+03   -0.38592E+03   -0.64962E+00  7708   0.156E+01    0.169E+01
DAV:   2    -0.385877504777E+03    0.42211E-01   -0.62507E-01  8868   0.583E+00    0.134E+01
DAV:   3    -0.385912990294E+03   -0.35486E-01   -0.49626E-01  9284   0.420E+00    0.120E+01
DAV:   4    -0.385871050067E+03    0.41940E-01   -0.31383E-01  9124   0.348E+00    0.474E+00
DAV:   5    -0.385872287114E+03   -0.12370E-02   -0.31120E-02  8972   0.113E+00    0.762E-01
DAV:   6    -0.385872477549E+03   -0.19044E-03   -0.82020E-03  9900   0.502E-01    0.152E+00
DAV:   7    -0.385872663376E+03   -0.18583E-03   -0.19830E-03  9468   0.245E-01    0.137E+00
DAV:   8    -0.385872708535E+03   -0.45159E-04   -0.83287E-04  9844   0.158E-01    0.522E-01
DAV:   9    -0.385872649305E+03    0.59230E-04   -0.32671E-04  9508   0.120E-01    0.600E-01
DAV:  10    -0.385872659248E+03   -0.99430E-05   -0.18676E-04  8876   0.762E-02    0.439E-01
DAV:  11    -0.385872638448E+03    0.20800E-04   -0.11043E-04  8292   0.643E-02    0.366E-02
DAV:  12    -0.385872631805E+03    0.66436E-05   -0.16745E-05  4268   0.344E-02
   1 F= -.38587263E+03 E0= -.38587263E+03  d E =-.109752E-44

K2Ca3AuF9, as DFT relaxed it:
P-1; a 7.048, b 7.340, c 9.462, α 80.9, β 79.7, γ 81.8
K 2i 0.965 0.165 0.849
K 2i 0.477 0.115 0.802
Ca 2i 0.884 0.664 0.851
Ca 2i 0.742 0.553 0.525
Ca 2i 0.614 0.394 0.158
Au 2i 0.789 0.045 0.493
F 2i 0.860 0.176 0.151
F 2i 0.792 0.242 0.617
F 2i 0.442 0.470 0.644
F 2i 0.764 0.838 0.383
F 2i 0.661 0.429 0.910
F 2i 0.000 0.547 0.639
F 2i 0.726 0.914 0.942
F 2i 0.857 0.571 0.097
F 2i 0.366 0.254 0.290
K has 6 or 7 F at 2.55–2.98 Å; Ca has 6 or 7 F at 2.19–2.43 Å; Au has 2 F at 2.00–2.01 Å.

The relaxation of K2Ca3AuF9 on the coarser k-mesh, printed by the script:
step   energy/eV  volume/Å³  force/(eV/Å)  pressure/GPa  cycles
   1  -354.39552    479.154        0.2793        -0.391       9
   2  -354.40324    469.611          0.27         0.441      12
   3  -354.41177    469.259        0.1415         0.417      11
   4  -354.41974    474.797        0.0864        -0.385      12
   5  -354.42498    472.153        0.0308        -0.031      11

VASP's OSZICAR for K2Ca3AuF9, on the final 4×3×3 k-mesh:
       N       E                     dE             d eps       ncg     rms          rms(c)
DAV:   1    -0.354479223596E+03   -0.35448E+03   -0.59766E+00  9287   0.162E+01    0.489E+00
DAV:   2    -0.354437256855E+03    0.41967E-01   -0.53215E-01 10116   0.586E+00    0.355E+00
DAV:   3    -0.354428083729E+03    0.91731E-02   -0.79096E-02 11479   0.168E+00    0.249E+00
DAV:   4    -0.354427239561E+03    0.84417E-03   -0.14200E-02 11356   0.100E+00    0.349E-01
DAV:   5    -0.354426405820E+03    0.83374E-03   -0.60867E-03 11279   0.442E-01    0.159E-01
DAV:   6    -0.354426393537E+03    0.12283E-04   -0.92724E-04 11012   0.196E-01    0.790E-02
DAV:   7    -0.354426335855E+03    0.57682E-04   -0.11277E-04 10404   0.981E-02    0.381E-02
DAV:   8    -0.354426299857E+03    0.35998E-04   -0.31232E-05  6484   0.622E-02    0.135E-02
DAV:   9    -0.354426301492E+03   -0.16346E-05   -0.62340E-05  7724   0.420E-02
   1 F= -.35442630E+03 E0= -.35442630E+03  d E =-.187291E-38

KRbCa3AuF9, as DFT relaxed it:
Pm; a 6.897, b 3.614, c 9.986, α 90.0, β 90.0, γ 90.0
K 1a 0.127 0.000 0.013
Rb 1a 0.642 0.000 0.345
Ca 1b 0.643 0.500 0.982
Ca 1a 0.465 0.000 0.673
Ca 1b 0.941 0.500 0.665
Au 1b 0.182 0.500 0.297
F 1a 0.459 0.000 0.912
F 1a 0.765 0.000 0.092
F 1b 0.404 0.500 0.164
F 1a 0.144 0.000 0.697
F 1b 0.624 0.500 0.758
F 1b 0.946 0.500 0.893
F 1b 0.958 0.500 0.422
F 1b 0.425 0.500 0.529
F 1a 0.775 0.000 0.595
K has 4 F at 2.50–2.62 Å; Rb has 8 F at 2.66–3.04 Å; Ca has 7 F at 2.23–2.46 Å; Au has 2 F at 1.98–2.02 Å.

The relaxation of KRbCa3AuF9 on the coarser k-mesh, printed by the script:
step   energy/eV  volume/Å³  force/(eV/Å)  pressure/GPa  cycles
   1   -184.6778    251.925        0.2302        -0.291      13
   2  -184.68076    246.917        0.2378         0.602      14
   3  -184.68984    248.742        0.0364         0.003      16
   4  -184.69012    249.227        0.0238        -0.054      16
   5  -184.69098    248.919          0.01         0.013      20

VASP's OSZICAR for KRbCa3AuF9, on the final 6×4×3 k-mesh:
       N       E                     dE             d eps       ncg     rms          rms(c)
DAV:   1    -0.184708831778E+03   -0.18471E+03   -0.33907E+00 11256   0.204E+01    0.335E+01
DAV:   2    -0.184725220240E+03   -0.16388E-01   -0.59880E-01 11040   0.789E+00    0.218E+01
DAV:   3    -0.184696160992E+03    0.29059E-01   -0.12845E-01 12192   0.559E+00    0.618E+00
DAV:   4    -0.184694711784E+03    0.14492E-02   -0.40190E-02 11248   0.227E+00    0.542E-01
DAV:   5    -0.184692231887E+03    0.24799E-02   -0.13156E-02 12584   0.955E-01    0.690E-01
DAV:   6    -0.184691397628E+03    0.83426E-03   -0.23188E-03 12616   0.429E-01    0.820E-01
DAV:   7    -0.184690721036E+03    0.67659E-03   -0.20523E-03 12192   0.632E-01    0.821E-02
DAV:   8    -0.184690374109E+03    0.34693E-03   -0.85843E-04 12168   0.251E-01    0.255E-01
DAV:   9    -0.184690358358E+03    0.15752E-04   -0.28655E-04 11704   0.185E-01    0.161E-01
DAV:  10    -0.184690346319E+03    0.12038E-04   -0.62444E-05 11112   0.690E-02    0.184E-02
DAV:  11    -0.184690343510E+03    0.28096E-05   -0.11144E-05  6952   0.439E-02
   1 F= -.18469034E+03 E0= -.18469034E+03  d E =-.131496E-30

RbAuF4, as DFT relaxed it:
I4/mcm; a 6.042, b 6.042, c 12.011, α 90.0, β 90.0, γ 90.0
Rb 4a 0.500 0.500 0.250
Au 4d 0.500 0.000 0.500
F 16l 0.161 0.339 0.113
Rb has 8 F at 2.80 Å; Au has 4 F at 1.93 Å.

The relaxation of RbAuF4 on the coarser k-mesh, printed by the script:
step   energy/eV  volume/Å³  force/(eV/Å)  pressure/GPa  cycles
   1  -176.40883    227.817        0.0092        -0.753      11
   2  -176.42503    223.288        0.0048        -0.277      21
   3  -176.43381    219.284        0.0125         0.098      18
   4  -176.43439    219.239        0.0066         0.026      21

VASP's OSZICAR for RbAuF4, on the final 4×4×4 k-mesh:
       N       E                     dE             d eps       ncg     rms          rms(c)
DAV:   1    -0.176455778142E+03   -0.17646E+03   -0.25040E+00  3068   0.157E+01    0.202E+01
DAV:   2    -0.176437645343E+03    0.18133E-01   -0.23169E-01  3816   0.586E+00    0.156E+01
DAV:   3    -0.176445170831E+03   -0.75255E-02   -0.11490E-01  3628   0.299E+00    0.183E+01
DAV:   4    -0.176435840889E+03    0.93299E-02   -0.48757E-02  3720   0.162E+00    0.912E-01
DAV:   5    -0.176436668038E+03   -0.82715E-03   -0.77327E-03  3704   0.633E-01    0.871E-01
DAV:   6    -0.176436895767E+03   -0.22773E-03   -0.26091E-03  3824   0.222E-01    0.117E+00
DAV:   7    -0.176436915233E+03   -0.19466E-04   -0.46164E-04  3564   0.128E-01    0.623E-01
DAV:   8    -0.176436919871E+03   -0.46379E-05   -0.56721E-05  2752   0.420E-02    0.354E-01
DAV:   9    -0.176436930797E+03   -0.10926E-04   -0.56287E-05  2524   0.378E-02    0.283E-01
DAV:  10    -0.176436927370E+03    0.34271E-05   -0.10283E-05  1904   0.255E-02
   1 F= -.17643693E+03 E0= -.17643693E+03  d E =-.303684E-20

The lowest states of the two searches for Rb2Ca3AuF9, in the potential:
group  atoms  Å³/atom  meV/atom
C2/m      30    16.64       0.0
P1        30    16.70       4.8
P1        30    16.80       5.4
P-1       30    16.69       5.9
Cm        30    17.05       8.1
C2/m      30    16.94       8.6
P1        30    16.80      26.9
P1        60    16.87      27.0
P1        30    16.86      28.1
C2/m      60    17.43      31.0
P1        60    16.49      31.7
P1        60    16.47      31.9

The lowest of them:
P1; a 3.771, b 6.757, c 20.499, α 90.4, β 95.2, γ 106.2
Rb 0.024 0.657 0.629
Rb 0.847 0.565 0.373
Rb 0.062 0.067 0.302
Rb 0.808 0.155 0.700
Ca 0.090 0.385 0.037
Ca 0.778 0.835 0.964
Ca 0.146 0.725 0.808
Ca 0.414 0.946 0.126
Ca 0.723 0.496 0.194
Ca 0.454 0.275 0.876
Au 0.580 0.913 0.487
Au 0.292 0.309 0.515
F 0.298 0.054 0.782
F 0.976 0.378 0.816
F 0.240 0.304 0.418
F 0.571 0.166 0.220
F 0.892 0.843 0.186
F 0.268 0.510 0.271
F 0.601 0.711 0.731
F 0.632 0.918 0.584
F 0.234 0.575 0.138
F 0.264 0.748 0.024
F 0.945 0.193 0.938
F 0.290 0.919 0.904
F 0.634 0.646 0.864
F 0.604 0.472 0.978
F 0.923 0.027 0.064
F 0.578 0.302 0.097
F 0.516 0.886 0.390
F 0.355 0.336 0.612
Rb has 6 or 7 F at 2.62–2.97 Å; Ca has 7 or 8 F at 2.22–2.46 Å; Au has 2 F at 1.97–1.98 Å.

The lowest states of the two searches for KRbCa3AuF9, in the potential:
group  atoms  Å³/atom  meV/atom
Pm        15    16.80       0.0
Pc        30    16.71       0.3
Pm        15    16.38       1.2
Pm        15    16.80       1.2
Cm        30    16.83       1.3
P1        45    16.70       1.3
P1        45    16.73       1.4
P1        45    16.83       1.6
Cm        15    16.66       1.9
Pm        30    16.48       3.8
Pm        15    16.60       5.1
P1        15    16.55       5.2

The lowest of them:
P1; a 3.639, b 6.927, c 9.995, α 90.6, β 90.1, γ 90.0
K 0.198 0.121 0.990
Rb 0.197 0.649 0.654
Ca 0.697 0.639 0.017
Ca 0.199 0.467 0.327
Ca 0.699 0.941 0.336
Au 0.697 0.184 0.703
F 0.197 0.456 0.086
F 0.196 0.762 0.909
F 0.695 0.408 0.832
F 0.199 0.144 0.305
F 0.699 0.621 0.242
F 0.698 0.943 0.108
F 0.700 0.960 0.580
F 0.700 0.430 0.471
F 0.200 0.776 0.404
K has 4 F at 2.50–2.61 Å; Rb has 8 F at 2.66–3.06 Å; Ca has 7 F at 2.24–2.43 Å; Au has 2 F at 1.97–2.00 Å.

The lowest states of the two searches for K2Ca3AuF9, in the potential:
group  atoms  Å³/atom  meV/atom
P-1       30    15.97       0.0
P1        30    15.88       3.8
P1        15    15.96       4.4
P1        15    15.96       4.4
P-1       30    15.61       5.0
P-1       30    15.91       5.6
P-1       60    15.85       5.7
P1        30    16.33       9.4
P1        30    16.37       9.8
P1        60    16.38      10.2
P1        45    16.43      10.6
P1        45    16.38      10.6

The lowest of them:
P-1; a 7.081, b 7.374, c 9.510, α 81.4, β 79.6, γ 81.5
K 2i 0.964 0.163 0.847
K 2i 0.474 0.110 0.802
Ca 2i 0.883 0.663 0.852
Ca 2i 0.742 0.551 0.525
Ca 2i 0.614 0.399 0.157
Au 2i 0.785 0.042 0.495
F 2i 0.861 0.180 0.153
F 2i 0.789 0.239 0.616
F 2i 0.442 0.470 0.643
F 2i 0.764 0.836 0.387
F 2i 0.662 0.430 0.911
F 2i 0.998 0.548 0.639
F 2i 0.726 0.916 0.942
F 2i 0.857 0.573 0.097
F 2i 0.368 0.259 0.286
K has 6 or 7 F at 2.56–2.96 Å; Ca has 6 or 7 F at 2.19–2.43 Å; Au has 2 F at 1.99–2.00 Å.

The lowest states of the two searches for K3RbCa6Au2F18, in the potential:
group  atoms  Å³/atom  meV/atom
Pc        60    16.66       0.0
P1        60    16.67       1.4
P1        60    16.68       1.6
P1        60    16.67       1.7
P1        60    16.67       1.7
P1        60    16.69       1.9
P-1       60    16.69       2.1
P1        60    16.68       2.1
P1        60    16.68       2.4
P1        60    16.67       2.5
P1        60    16.68       2.5
P1        60    16.68       2.5

The lowest of them:
Pc; a 9.484, b 15.205, c 6.999, α 90.0, β 98.0, γ 90.0
K 2a 0.038 0.560 0.348
K 2a 0.099 0.943 0.751
K 2a 0.362 0.554 0.713
Rb 2a 0.423 0.059 0.624
Ca 2a 0.227 0.292 0.483
Ca 2a 0.564 0.227 0.318
Ca 2a 0.571 0.706 0.309
Ca 2a 0.893 0.790 0.161
Ca 2a 0.900 0.722 0.651
Ca 2a 0.234 0.786 0.484
Au 2a 0.716 0.489 0.261
Au 2a 0.753 0.012 0.208
F 2a 0.683 0.216 0.062
F 2a 0.102 0.289 0.737
F 2a 0.781 0.711 0.907
F 2a 0.324 0.179 0.304
F 2a 0.465 0.332 0.492
F 2a 0.648 0.815 0.130
F 2a 0.817 0.679 0.340
F 2a 0.885 0.430 0.177
F 2a 0.589 0.076 0.293
F 2a 0.554 0.556 0.348
F 2a 0.029 0.202 0.405
F 2a 0.434 0.302 0.063
F 2a 0.997 0.826 0.477
F 2a 0.140 0.675 0.661
F 2a 0.204 0.439 0.519
F 2a 0.910 0.059 0.623
F 2a 0.360 0.218 0.732
F 2a 0.250 0.066 0.941
K has 6 or 7 F at 2.53–2.96 Å; Rb has 7 F at 2.64–2.99 Å; Ca has 7 F at 2.25–2.38 Å; Au has 2 F at 2.00 Å.
